# Thermodynamic integration for LaZnPbBr7: La2CeZn3Pb3Br21

Its self-consistent runs, the preliminary ones and those for corrections included. Energies and band edges depend on the cutoff and k-points, and different programs and functionals share no zero
| Program | Functional | Cutoff (eV) | Cell | Å³/atom | k-points | Energy (eV) | Pressure (GPa) | Largest force (eV/Å) |
| --- | --- | --- | --- | --- | --- | --- | --- | --- |
| VASP | r2scan+rvv10 | 600 | Pb2La2Zn2Br14 | 30.791 | 6 | −399.79929 | 0.722 | 0.0120 |
| VASP | r2scan+rvv10 | 600 | Pb4La4Zn4Br28 | 30.164 | 3 | −798.02635 | 1.177 | 1.0166 |
| VASP | r2scan+rvv10 | 600 | Pb2La2Zn2Br14 | 35.954 | 4 | −395.09779 | −0.872 | 1.6115 |
| VASP | r2scan+rvv10 | 600 | Pb4La4Zn4Br28 | 45.347 | 3 | −782.48332 | −0.463 | 2.4470 |
| VASP | r2scan+rvv10 | 600 | Pb2La2Zn2Br14 | 35.014 | 4 | −395.88589 | 1.320 | 2.1022 |
| VASP | r2scan+rvv10 | 600 | Pb4La4Zn4Br28 | 33.679 | 3 | −795.35458 | −0.509 | 1.5096 |
| VASP | r2scan+rvv10 | 600 | Pb2La2Zn2Br14 | 32.358 | 4 | −398.00684 | 0.291 | 1.2548 |
| VASP | r2scan+rvv10 | 600 | Pb4La4Zn4Br28 | 39.258 | 3 | −788.89713 | −0.607 | 2.7637 |
| VASP | r2scan+rvv10 | 600 | Pb2La2Zn2Br14 | 34.782 | 4 | −397.85243 | −0.457 | 1.1952 |
| VASP | r2scan+rvv10 | 600 | Pb4La4Zn4Br28 | 53.320 | 3 | −781.48826 | −1.440 | 1.9044 |
| VASP | r2scan+rvv10 | 600 | Pb2La2Zn2Br14 | 34.793 | 4 | −398.47290 | −0.858 | 0.7955 |
| VASP | r2scan+rvv10 | 600 | Pb4La4Zn4Br28 | 32.103 | 3 | −798.04267 | −0.419 | 1.0558 |
| VASP | r2scan+rvv10 | 600 | Pb2La2Zn2Br14 | 31.803 | 4 | −399.10105 | −0.145 | 0.9171 |
| VASP | r2scan+rvv10 | 600 | Pb4La4Zn4Br28 | 39.585 | 3 | −789.88179 | −1.265 | 2.3875 |
| VASP | r2scan+rvv10 | 600 | Pb2La2Zn2Br14 | 53.009 | 4 | −393.13053 | 0.101 | 3.2388 |
| VASP | r2scan+rvv10 | 600 | Pb4La4Zn4Br28 | 63.781 | 3 | −781.54394 | −0.950 | 3.0501 |
| VASP | r2scan+rvv10 | 600 | Pb2La2Zn2Br14 | 48.377 | 4 | −392.95934 | −0.400 | 2.9175 |
